# Powder patterns and thermal motion: Li2Cr2AsBr5, polymorph F2

DFT here is VASP in r²SCAN+rVV10.

The nominal charges in Li2Cr2AsBr5 are Li +1, Cr +3, As -3 and Br -1.

Conventional cell of polymorph F2 at 300 K, from DFT's static cell and the learned potential's expansion by zero-point and thermal motion together
Polymorph F2's values are those of ordering F2-1 (Cm, 20 atoms) alone. It stands for 100% of the weight at 300 K, which is its own and that of any other orderings that weren't calculated and are assigned to it. It is periodic, so disorder among the sites isn't included.
| Space group | a (Å) | b | c | α (°) | β | γ |
| --- | --- | --- | --- | --- | --- | --- |
| Cm | 21.136 | 3.683 | 15.586 | 90.0 | 126.5 | 90.0 |

Its highest X-ray peaks from 2θ = 3.1° to 70°, simulated for a wavelength of 1.5406 Å and lines 0.12° wide, each given by the reflection that adds the most at its top, and how far the learned potential's own cell would shift that
| h k l | d (Å) | 2θ (°) | Peak's height (highest = 100) | Shift in 2θ (°) |
| --- | --- | --- | --- | --- |
| 0 0 2 | 6.264 | 14.13 | 33 | 0.01 |
| 6 0 −4 | 3.288 | 27.10 | 36 | 0.05 |
| 3 1 0 | 3.087 | 28.90 | 60 | 0.07 |
| 6 0 0 | 2.832 | 31.57 | 51 | −0.12 |
| 3 1 −4 | 2.675 | 33.47 | 100 | 0.15 |
| 9 1 −4 | 1.980 | 45.79 | 33 | 0.05 |

Mean square displacements in F2 at 300 K, in the learned potential (Å²)
| Li | Cr | As | Br |
| --- | --- | --- | --- |
| 0.0341 | 0.0165 | 0.0152 | 0.0172 |

Limits and warnings
Texture, absorption, anomalous scattering and diffuse scattering are left out.
Each ordering is periodic, so lines that come only from its order would be weaker, broader or absent in a disordered sample.
The neutron pattern is the nuclei's alone, with no magnetic lines.
In F2 48% of the rms force at 600 K isn't harmonic, so its values at that temperature and above are rough.
For Li in F2 53% of the rms force isn't harmonic at 300 K, so that element's motion is rough from there.
No separate long-range electric term is added to the phonons, so the splitting of longitudinal from transverse optical modes is missing at Γ and rough near it.
